# Inelastic neutron scattering: Sr3Y13Al4, polymorph S6

Sr3Y13Al4 is treated as an alloy, with no charges.

Inelastic neutron scattering of polymorph S6: peaks of a powder's coherent one-phonon spectrum at 20 K, from the learned potential's phonons, averaged over Q from 2 to 10 1/Å
A peak is a bin, 0.44 meV wide, that stands over three combined standard errors above the dip between it and any higher one. The search starts after the first bin that lies wholly above 0.1 THz, and at most the ten highest are listed.
| Energy (meV) | THz | S (fm² per meV and atom) | Standard error of S over ten batches of directions |
| --- | --- | --- | --- |
| 4.2 | 1.02 | 0.2017 | ±0.0052 |
| 5.5 | 1.34 | 0.2149 | ±0.0054 |
| 7.3 | 1.77 | 0.2716 | ±0.0037 |
| 10.4 | 2.52 | 0.2893 | ±0.0033 |
| 12.2 | 2.95 | 0.2838 | ±0.0041 |
| 14.4 | 3.49 | 0.2342 | ±0.0030 |
| 19.7 | 4.77 | 0.0539 | ±0.0018 |
| 25.9 | 6.27 | 0.0271 | ±0.0006 |
| 26.8 | 6.49 | 0.0407 | ±0.0006 |
| 29.1 | 7.02 | 0.0643 | ±0.0012 |

Limits and warnings
The bars cover the sampling alone. Incoherent scattering, absorption, scattering by several phonons and the modes' widths are left out, as is which Q and E an instrument can reach.

Wall time and hardware
The phonons, the pair distributions and the neutron spectra together, in the learned potential, for S6 (40 atoms in the cell): 29 s on one H100 and 20 CPU cores, both shared with up to five other calculations.
